# Carrier masses: Al3Co2Cu9B2P2Cl36, polymorph F3

The nominal charges in Al3Co2Cu9B2P2Cl36 are Al +3, Co +3, Cu +1, B +3, P +3 and Cl -1.

Band edges (VASP, r²SCAN+U without spin–orbit coupling; interpolated by BoltzTraP2)
| State | Share that it stands for at 300 K | k-points | Valence top (eV) | Conduction bottom (eV) | Gap (eV) | Fit's miss at held-out points (meV) |
| --- | --- | --- | --- | --- | --- | --- |
| F3-2 | 0.71 | 36 | 2.712 | 3.595 | 0.883 | 0.1 |

Spins
U − J is 2.7 eV on Co d, as fixed by matching HSE06's moment in this compound. The moments were started opposed, as in the lowest of the calculated orders that fit this cell, and the cell ended with 0.0 μB. That state is kept at every temperature.

Effective masses at 300 K and a net doping of 10¹⁷ per cm³, in mₑ (BoltzTraP2; the conductivity mass is the harmonic mean of three perpendicular axes; k and [u v w], a lattice direction within 8°, refer to the cell that was run, which may be oblique and unlike the conventional one, and directions in round brackets are Cartesian in its frame; ± is the largest change with a tenth of the k-points left out)
| State | Carriers | Edge at k | Valleys there, with spin | Band's width (eV) | Conductivity mass | Lightest | Heaviest | Density-of-states mass |
| --- | --- | --- | --- | --- | --- | --- | --- | --- |
| F3-2 | holes | (0, 0.5, 0) | 2 | 0.02 | over 30 | over 30 along (0.69, −0.28, −0.66) | over 30 along [1 2 2] | flat |
| F3-2 | electrons | (0, 0, 0) | 2 | 0.02 | over 30 | over 30 along (−0.62, 0.42, 0.66) | over 30 along [1 1 1] | flat |

The undoped crystal, with the gap for atoms at rest as these bands have it
| State | T (K) | Gap (eV) | N_c (per cm³) | N_v (per cm³) | Carriers of each kind (per cm³) |
| --- | --- | --- | --- | --- | --- |
| F3-2 | 300 | 0.88 | 1.1×10²¹ | 1.5×10²¹ | 4.8×10¹³ |
| F3-2 | 600 | 0.88 | 1.3×10²¹ | 2.2×10²¹ | 3.3×10¹⁷ |
| F3-2 | 900 | 0.88 | 1.4×10²¹ | 2.9×10²¹ | 6.7×10¹⁸ |

No mobility from the Boltzmann equation
For holes and electrons: Moments that heat has disordered would scatter the carriers and change their bands, which this calculation leaves out.

The open shells' filling is the one in which this run settled, from one start. If another filling lies lower, the gap and the bands' widths could differ.

Wall time and hardware
VASP, r²SCAN+U, the density and the bands at 36 k-points, with their fit; 54 atoms; 4012 s on 60 CPUs (AMD EPYC)
BoltzTraP2, four fits of the bands with their transport sums; 54 atoms; 20 s on 4 CPUs (AMD EPYC)
BoltzTraP2, one fit with the sums for the Hall factor; 54 atoms; 27 s on 16 CPUs (AMD EPYC)
